# Phonons of S5 in DFT: Cs5NaSb2O8

Calculated with VASP (r²SCAN+rVV10) and phonopy.

## The displacements

| Run | Atom | Displacement (Å) | Energy above the undisplaced cell (meV) | Restoring force over displacement (eV/Å²) | Electronic steps |
| --- | --- | --- | --- | --- | --- |
| 1 | O 1 | 0.0081 −0.0082 0.0163 | 0.35 | 2.134 | 15 |
| 2 | O 1 | 0.0080 −0.0089 −0.0160 | 4.89 | 25.995 | 12 |
| 3 | O 1 | 0.0137 0.0146 −0.0000 | 0.59 | 3.125 | 15 |
| 4 | O 3 | 0.0081 −0.0082 0.0163 | 0.95 | 4.826 | 13 |
| 5 | O 3 | 0.0080 −0.0089 −0.0160 | 1.95 | 9.197 | 14 |
| 6 | O 3 | 0.0137 0.0146 −0.0000 | 4.49 | 23.080 | 13 |
| 7 | O 5 | 0.0081 −0.0082 0.0163 | 2.13 | 9.692 | 15 |
| 8 | O 5 | 0.0080 −0.0089 −0.0160 | 0.77 | 4.038 | 13 |
| 9 | O 5 | 0.0137 0.0146 −0.0000 | 3.14 | 14.829 | 12 |
| 10 | O 7 | 0.0081 −0.0082 0.0163 | 0.85 | 4.653 | 19 |
| 11 | O 7 | 0.0080 −0.0089 −0.0160 | 2.36 | 10.427 | 13 |
| 12 | O 7 | 0.0137 0.0146 −0.0000 | 2.69 | 12.620 | 15 |
| 13 | O 9 | 0.0081 −0.0082 0.0163 | 1.02 | 4.637 | 12 |
| 14 | O 9 | 0.0080 −0.0089 −0.0160 | 1.78 | 10.828 | 17 |
| 15 | O 9 | 0.0137 0.0146 −0.0000 | 2.50 | 13.320 | 17 |
| 16 | O 11 | 0.0081 −0.0082 0.0163 | 0.54 | 2.188 | 14 |
| 17 | O 11 | 0.0080 −0.0089 −0.0160 | 5.08 | 23.821 | 13 |
| 18 | O 11 | 0.0137 0.0146 −0.0000 | 0.62 | 3.026 | 14 |
| 19 | O 13 | 0.0081 −0.0082 0.0163 | 3.52 | 17.497 | 14 |
| 20 | O 13 | 0.0080 −0.0089 −0.0160 | 1.17 | 4.641 | 12 |
| 21 | O 13 | 0.0137 0.0146 −0.0000 | 1.24 | 6.362 | 13 |
| 22 | O 15 | 0.0081 −0.0082 0.0163 | 1.77 | 9.907 | 12 |
| 23 | O 15 | 0.0080 −0.0089 −0.0160 | 0.70 | 4.006 | 20 |
| 24 | O 15 | 0.0137 0.0146 −0.0000 | 2.96 | 15.708 | 14 |
| 25 | O 17 | 0.0081 −0.0082 0.0163 | 3.31 | 18.563 | 13 |
| 26 | O 17 | 0.0080 −0.0089 −0.0160 | 4.02 | 17.782 | 13 |
| 27 | O 17 | 0.0137 0.0146 −0.0000 | 0.65 | 3.447 | 16 |
| 28 | O 19 | 0.0081 −0.0082 0.0163 | 1.53 | 8.196 | 13 |
| 29 | O 19 | 0.0080 −0.0089 −0.0160 | 0.58 | 3.288 | 13 |
| 30 | O 19 | 0.0137 0.0146 −0.0000 | 4.40 | 21.453 | 15 |
| 31 | O 21 | 0.0081 −0.0082 0.0163 | 1.01 | 4.929 | 13 |
| 32 | O 21 | 0.0080 −0.0089 −0.0160 | 1.79 | 9.537 | 20 |
| 33 | O 21 | 0.0137 0.0146 −0.0000 | 4.32 | 21.297 | 13 |
| 34 | O 23 | 0.0081 −0.0082 0.0163 | 4.70 | 21.279 | 16 |
| 35 | O 23 | 0.0080 −0.0089 −0.0160 | 2.56 | 15.240 | 12 |
| 36 | O 23 | 0.0137 0.0146 −0.0000 | 0.62 | 2.685 | 19 |
| 37 | O 25 | 0.0081 −0.0082 0.0163 | 1.72 | 8.018 | 14 |
| 38 | O 25 | 0.0080 −0.0089 −0.0160 | 0.75 | 3.261 | 15 |
| 39 | O 25 | 0.0137 0.0146 −0.0000 | 4.54 | 23.453 | 10 |
| 40 | O 27 | 0.0081 −0.0082 0.0163 | 3.87 | 17.262 | 15 |
| 41 | O 27 | 0.0080 −0.0089 −0.0160 | 3.36 | 19.228 | 13 |
| 42 | O 27 | 0.0137 0.0146 −0.0000 | 0.73 | 3.297 | 12 |
| 43 | O 29 | 0.0081 −0.0082 0.0163 | 4.24 | 23.472 | 13 |
| 44 | O 29 | 0.0080 −0.0089 −0.0160 | 3.29 | 14.265 | 11 |
| 45 | O 29 | 0.0137 0.0146 −0.0000 | 0.44 | 2.668 | 13 |
| 46 | O 31 | 0.0081 −0.0082 0.0163 | 3.65 | 18.448 | 12 |
| 47 | O 31 | 0.0080 −0.0089 −0.0160 | 0.67 | 4.531 | 15 |
| 48 | O 31 | 0.0137 0.0146 −0.0000 | 1.29 | 6.271 | 13 |
| 49 | Na 33 | 0.0081 −0.0082 0.0163 | 0.89 | 3.790 | 15 |
| 50 | Na 33 | 0.0080 −0.0089 −0.0160 | 1.01 | 5.185 | 11 |
| 51 | Na 33 | 0.0137 0.0146 −0.0000 | 0.82 | 3.931 | 11 |
| 52 | Na 35 | 0.0081 −0.0082 0.0163 | 0.84 | 3.687 | 11 |
| 53 | Na 35 | 0.0080 −0.0089 −0.0160 | 1.04 | 4.696 | 14 |
| 54 | Na 35 | 0.0137 0.0146 −0.0000 | 0.70 | 3.724 | 15 |
| 55 | Sb 37 | 0.0081 −0.0082 0.0163 | 8.42 | 41.364 | 11 |
| 56 | Sb 37 | 0.0080 −0.0089 −0.0160 | 8.25 | 41.625 | 13 |
| 57 | Sb 37 | 0.0137 0.0146 −0.0000 | 8.60 | 42.307 | 15 |
| 58 | Sb 39 | 0.0081 −0.0082 0.0163 | 8.15 | 41.376 | 12 |
| 59 | Sb 39 | 0.0080 −0.0089 −0.0160 | 8.59 | 43.275 | 13 |
| 60 | Sb 39 | 0.0137 0.0146 −0.0000 | 8.45 | 41.784 | 12 |
| 61 | Sb 41 | 0.0081 −0.0082 0.0163 | 8.08 | 39.690 | 12 |
| 62 | Sb 41 | 0.0080 −0.0089 −0.0160 | 8.75 | 42.015 | 34 |
| 63 | Sb 41 | 0.0137 0.0146 −0.0000 | 8.01 | 40.788 | 13 |
| 64 | Sb 43 | 0.0081 −0.0082 0.0163 | 8.25 | 41.636 | 12 |
| 65 | Sb 43 | 0.0080 −0.0089 −0.0160 | 8.18 | 40.906 | 12 |
| 66 | Sb 43 | 0.0137 0.0146 −0.0000 | 8.14 | 41.251 | 11 |
| 67 | Cs 45 | 0.0081 −0.0082 0.0163 | 0.49 | 2.419 | 15 |
| 68 | Cs 45 | 0.0080 −0.0089 −0.0160 | 0.43 | 2.001 | 12 |
| 69 | Cs 45 | 0.0137 0.0146 −0.0000 | 0.56 | 2.207 | 11 |
| 70 | Cs 47 | 0.0081 −0.0082 0.0163 | 0.48 | 2.342 | 12 |
| 71 | Cs 47 | 0.0080 −0.0089 −0.0160 | 0.37 | 2.037 | 16 |
| 72 | Cs 47 | 0.0137 0.0146 −0.0000 | 0.32 | 2.126 | 14 |
| 73 | Cs 49 | 0.0081 −0.0082 0.0163 | 0.45 | 1.836 | 13 |
| 74 | Cs 49 | 0.0080 −0.0089 −0.0160 | 0.36 | 2.042 | 15 |
| 75 | Cs 49 | 0.0137 0.0146 −0.0000 | 0.57 | 2.312 | 12 |
| 76 | Cs 51 | 0.0081 −0.0082 0.0163 | 0.39 | 2.009 | 15 |
| 77 | Cs 51 | 0.0080 −0.0089 −0.0160 | 0.55 | 1.790 | 13 |
| 78 | Cs 51 | 0.0137 0.0146 −0.0000 | 0.54 | 2.420 | 13 |
| 79 | Cs 53 | 0.0081 −0.0082 0.0163 | 0.29 | 1.849 | 11 |
| 80 | Cs 53 | 0.0080 −0.0089 −0.0160 | 0.47 | 2.095 | 12 |
| 81 | Cs 53 | 0.0137 0.0146 −0.0000 | 0.37 | 2.332 | 14 |
| 82 | Cs 55 | 0.0081 −0.0082 0.0163 | 0.50 | 3.021 | 12 |
| 83 | Cs 55 | 0.0080 −0.0089 −0.0160 | 0.65 | 2.806 | 12 |
| 84 | Cs 55 | 0.0137 0.0146 −0.0000 | 0.42 | 2.749 | 13 |
| 85 | Cs 57 | 0.0081 −0.0082 0.0163 | 0.41 | 1.979 | 12 |
| 86 | Cs 57 | 0.0080 −0.0089 −0.0160 | 0.21 | 1.888 | 13 |
| 87 | Cs 57 | 0.0137 0.0146 −0.0000 | 0.45 | 2.387 | 15 |
| 88 | Cs 59 | 0.0081 −0.0082 0.0163 | 0.72 | 3.070 | 11 |
| 89 | Cs 59 | 0.0080 −0.0089 −0.0160 | 0.50 | 2.776 | 12 |
| 90 | Cs 59 | 0.0137 0.0146 −0.0000 | 0.68 | 2.734 | 13 |
| 91 | Cs 61 | 0.0081 −0.0082 0.0163 | 0.38 | 2.220 | 15 |
| 92 | Cs 61 | 0.0080 −0.0089 −0.0160 | 0.39 | 2.169 | 13 |
| 93 | Cs 61 | 0.0137 0.0146 −0.0000 | 0.37 | 2.166 | 11 |
| 94 | Cs 63 | 0.0081 −0.0082 0.0163 | 0.51 | 2.168 | 15 |
| 95 | Cs 63 | 0.0080 −0.0089 −0.0160 | 0.51 | 2.261 | 13 |
| 96 | Cs 63 | 0.0137 0.0146 −0.0000 | 0.48 | 2.142 | 15 |
| 97 | O 1 | −0.0081 0.0082 −0.0163 | 0.52 | 2.187 | 12 |
| 98 | O 1 | −0.0080 0.0089 0.0160 | 5.06 | 23.866 | 15 |
| 99 | O 1 | −0.0137 −0.0146 0.0000 | 0.65 | 3.037 | 13 |
| 100 | O 3 | −0.0081 0.0082 −0.0163 | 1.01 | 4.872 | 12 |
| 101 | O 3 | −0.0080 0.0089 0.0160 | 1.79 | 9.431 | 15 |
| 102 | O 3 | −0.0137 −0.0146 0.0000 | 4.39 | 21.280 | 11 |
| 103 | O 5 | −0.0081 0.0082 −0.0163 | 1.79 | 9.902 | 13 |
| 104 | O 5 | −0.0080 0.0089 0.0160 | 0.84 | 3.991 | 19 |
| 105 | O 5 | −0.0137 −0.0146 0.0000 | 2.96 | 15.721 | 13 |
| 106 | O 7 | −0.0081 0.0082 −0.0163 | 1.02 | 4.624 | 13 |
| 107 | O 7 | −0.0080 0.0089 0.0160 | 1.88 | 10.742 | 13 |
| 108 | O 7 | −0.0137 −0.0146 0.0000 | 2.48 | 13.173 | 11 |
| 109 | O 9 | −0.0081 0.0082 −0.0163 | 0.86 | 4.683 | 13 |
| 110 | O 9 | −0.0080 0.0089 0.0160 | 2.32 | 10.354 | 11 |
| 111 | O 9 | −0.0137 −0.0146 0.0000 | 2.69 | 12.647 | 12 |
| 112 | O 11 | −0.0081 0.0082 −0.0163 | 0.34 | 2.152 | 15 |
| 113 | O 11 | −0.0080 0.0089 0.0160 | 4.86 | 26.005 | 14 |
| 114 | O 11 | −0.0137 −0.0146 0.0000 | 0.38 | 3.053 | 14 |
| 115 | O 13 | −0.0081 0.0082 −0.0163 | 3.66 | 18.448 | 13 |
| 116 | O 13 | −0.0080 0.0089 0.0160 | 0.68 | 4.557 | 13 |
| 117 | O 13 | −0.0137 −0.0146 0.0000 | 1.29 | 6.304 | 14 |
| 118 | O 15 | −0.0081 0.0082 −0.0163 | 2.17 | 9.725 | 14 |
| 119 | O 15 | −0.0080 0.0089 0.0160 | 0.78 | 4.031 | 13 |
| 120 | O 15 | −0.0137 −0.0146 0.0000 | 3.13 | 14.790 | 13 |
| 121 | O 17 | −0.0081 0.0082 −0.0163 | 3.85 | 17.247 | 15 |
| 122 | O 17 | −0.0080 0.0089 0.0160 | 3.36 | 19.254 | 15 |
| 123 | O 17 | −0.0137 −0.0146 0.0000 | 0.71 | 3.359 | 12 |
| 124 | O 19 | −0.0081 0.0082 −0.0163 | 1.71 | 7.994 | 13 |
| 125 | O 19 | −0.0080 0.0089 0.0160 | 0.73 | 3.250 | 16 |
| 126 | O 19 | −0.0137 −0.0146 0.0000 | 4.53 | 23.385 | 16 |
| 127 | O 21 | −0.0081 0.0082 −0.0163 | 0.94 | 4.862 | 12 |
| 128 | O 21 | −0.0080 0.0089 0.0160 | 1.97 | 9.243 | 13 |
| 129 | O 21 | −0.0137 −0.0146 0.0000 | 4.53 | 22.928 | 15 |
| 130 | O 23 | −0.0081 0.0082 −0.0163 | 4.23 | 23.464 | 13 |
| 131 | O 23 | −0.0080 0.0089 0.0160 | 3.33 | 14.219 | 13 |
| 132 | O 23 | −0.0137 −0.0146 0.0000 | 0.46 | 2.661 | 12 |
| 133 | O 25 | −0.0081 0.0082 −0.0163 | 1.52 | 8.132 | 11 |
| 134 | O 25 | −0.0080 0.0089 0.0160 | 0.58 | 3.304 | 15 |
| 135 | O 25 | −0.0137 −0.0146 0.0000 | 4.40 | 21.431 | 12 |
| 136 | O 27 | −0.0081 0.0082 −0.0163 | 3.29 | 18.612 | 14 |
| 137 | O 27 | −0.0080 0.0089 0.0160 | 4.04 | 17.759 | 15 |
| 138 | O 27 | −0.0137 −0.0146 0.0000 | 0.62 | 3.443 | 41 |
| 139 | O 29 | −0.0081 0.0082 −0.0163 | 4.70 | 21.401 | 15 |
| 140 | O 29 | −0.0080 0.0089 0.0160 | 2.59 | 15.147 | 15 |
| 141 | O 29 | −0.0137 −0.0146 0.0000 | 0.64 | 2.697 | 12 |
| 142 | O 31 | −0.0081 0.0082 −0.0163 | 3.53 | 17.413 | 12 |
| 143 | O 31 | −0.0080 0.0089 0.0160 | 1.18 | 4.605 | 13 |
| 144 | O 31 | −0.0137 −0.0146 0.0000 | 1.25 | 6.379 | 12 |
| 145 | Na 33 | −0.0081 0.0082 −0.0163 | 0.99 | 5.119 | 12 |
| 146 | Na 33 | −0.0080 0.0089 0.0160 | 0.98 | 4.426 | 12 |
| 147 | Na 33 | −0.0137 −0.0146 0.0000 | 0.67 | 3.741 | 13 |
| 148 | Na 35 | −0.0081 0.0082 −0.0163 | 0.88 | 4.992 | 12 |
| 149 | Na 35 | −0.0080 0.0089 0.0160 | 0.95 | 5.004 | 13 |
| 150 | Na 35 | −0.0137 −0.0146 0.0000 | 0.84 | 4.069 | 13 |
| 151 | Sb 37 | −0.0081 0.0082 −0.0163 | 8.22 | 41.801 | 12 |
| 152 | Sb 37 | −0.0080 0.0089 0.0160 | 8.26 | 40.910 | 13 |
| 153 | Sb 37 | −0.0137 −0.0146 0.0000 | 8.10 | 41.346 | 12 |
| 154 | Sb 39 | −0.0081 0.0082 −0.0163 | 8.05 | 39.704 | 14 |
| 155 | Sb 39 | −0.0080 0.0089 0.0160 | 8.46 | 41.972 | 12 |
| 156 | Sb 39 | −0.0137 −0.0146 0.0000 | 8.06 | 40.702 | 11 |
| 157 | Sb 41 | −0.0081 0.0082 −0.0163 | 8.11 | 41.362 | 12 |
| 158 | Sb 41 | −0.0080 0.0089 0.0160 | 8.60 | 43.313 | 14 |
| 159 | Sb 41 | −0.0137 −0.0146 0.0000 | 8.50 | 41.955 | 11 |
| 160 | Sb 43 | −0.0081 0.0082 −0.0163 | 8.38 | 41.489 | 15 |
| 161 | Sb 43 | −0.0080 0.0089 0.0160 | 8.32 | 41.577 | 13 |
| 162 | Sb 43 | −0.0137 −0.0146 0.0000 | 8.55 | 42.154 | 11 |
| 163 | Cs 45 | −0.0081 0.0082 −0.0163 | 0.47 | 2.361 | 12 |
| 164 | Cs 45 | −0.0080 0.0089 0.0160 | 0.38 | 1.989 | 12 |
| 165 | Cs 45 | −0.0137 −0.0146 0.0000 | 0.31 | 2.163 | 12 |
| 166 | Cs 47 | −0.0081 0.0082 −0.0163 | 0.47 | 2.413 | 14 |
| 167 | Cs 47 | −0.0080 0.0089 0.0160 | 0.43 | 2.025 | 13 |
| 168 | Cs 47 | −0.0137 −0.0146 0.0000 | 0.55 | 2.161 | 15 |
| 169 | Cs 49 | −0.0081 0.0082 −0.0163 | 0.31 | 1.857 | 16 |
| 170 | Cs 49 | −0.0080 0.0089 0.0160 | 0.48 | 2.117 | 12 |
| 171 | Cs 49 | −0.0137 −0.0146 0.0000 | 0.37 | 2.254 | 12 |
| 172 | Cs 51 | −0.0081 0.0082 −0.0163 | 0.43 | 2.040 | 15 |
| 173 | Cs 51 | −0.0080 0.0089 0.0160 | 0.20 | 1.862 | 15 |
| 174 | Cs 51 | −0.0137 −0.0146 0.0000 | 0.42 | 2.392 | 13 |
| 175 | Cs 53 | −0.0081 0.0082 −0.0163 | 0.46 | 1.849 | 14 |
| 176 | Cs 53 | −0.0080 0.0089 0.0160 | 0.38 | 2.062 | 15 |
| 177 | Cs 53 | −0.0137 −0.0146 0.0000 | 0.57 | 2.352 | 13 |
| 178 | Cs 55 | −0.0081 0.0082 −0.0163 | 0.72 | 3.078 | 15 |
| 179 | Cs 55 | −0.0080 0.0089 0.0160 | 0.48 | 2.793 | 15 |
| 180 | Cs 55 | −0.0137 −0.0146 0.0000 | 0.68 | 2.751 | 11 |
| 181 | Cs 57 | −0.0081 0.0082 −0.0163 | 0.37 | 2.020 | 17 |
| 182 | Cs 57 | −0.0080 0.0089 0.0160 | 0.54 | 1.856 | 15 |
| 183 | Cs 57 | −0.0137 −0.0146 0.0000 | 0.53 | 2.448 | 12 |
| 184 | Cs 59 | −0.0081 0.0082 −0.0163 | 0.50 | 3.025 | 13 |
| 185 | Cs 59 | −0.0080 0.0089 0.0160 | 0.64 | 2.812 | 12 |
| 186 | Cs 59 | −0.0137 −0.0146 0.0000 | 0.43 | 2.783 | 13 |
| 187 | Cs 61 | −0.0081 0.0082 −0.0163 | 0.50 | 2.161 | 16 |
| 188 | Cs 61 | −0.0080 0.0089 0.0160 | 0.50 | 2.276 | 15 |
| 189 | Cs 61 | −0.0137 −0.0146 0.0000 | 0.50 | 2.150 | 15 |
| 190 | Cs 63 | −0.0081 0.0082 −0.0163 | 0.38 | 2.195 | 15 |
| 191 | Cs 63 | −0.0080 0.0089 0.0160 | 0.38 | 2.163 | 13 |
| 192 | Cs 63 | −0.0137 −0.0146 0.0000 | 0.38 | 2.125 | 12 |

## The run that the report quotes

```
DAV:   6    -0.103828839429E+04   -0.26221E-04   -0.33026E-03  1192   0.737E-01    0.260E-01
DAV:   7    -0.103828835677E+04    0.37516E-04   -0.74832E-04  1208   0.153E-01    0.116E-01
DAV:   8    -0.103828826117E+04    0.95595E-04   -0.56079E-04  1008   0.155E-01    0.668E-02
DAV:   9    -0.103828825119E+04    0.99863E-05   -0.14683E-04  1048   0.563E-02    0.235E-02
DAV:  10    -0.103828823675E+04    0.14440E-04   -0.23438E-05   752   0.365E-02    0.100E-02
DAV:  11    -0.103828822783E+04    0.89193E-05   -0.14066E-05   656   0.206E-02    0.585E-03
DAV:  12    -0.103828822751E+04    0.31749E-06   -0.17043E-06   512   0.234E-02
   1 F= -.10382882E+04 E0= -.10382882E+04  d E =-.203604E-14
```

```
  FREE ENERGIE OF THE ION-ELECTRON SYSTEM (eV)
  ---------------------------------------------------
  free  energy   TOTEN  =     -1038.28822751 eV

  energy  without entropy=    -1038.28822751  energy(sigma->0) =    -1038.28822751
 POSITION                                       TOTAL-FORCE (eV/Angst)
 -----------------------------------------------------------------------------------
      5.82837     -3.92563     -5.99232         0.012910     -0.009138     -0.007534
     10.19251      0.97226      2.80233         0.019242     -0.015327     -0.005438
      5.83352     -1.86642     -3.34784         0.001668      0.007522      0.006163
     10.19765      3.03146      5.44680         0.006687      0.004460      0.012634
      4.22518     -0.30560      2.20585        -0.010585     -0.000970     -0.008701
     12.95425     -0.30470      2.20542        -0.005900     -0.003714     -0.007359
      8.58918     -0.57451     -2.75847        -0.012367      0.001671      0.011540
     12.95331      4.32338      6.03618        -0.008022     -0.001009      0.013206
      9.13975     -0.55724     -6.59671        -0.126887      0.027220     -0.032195
      4.77877     -4.96779      2.21315         0.010519     -0.000416     -0.009274
     11.90195      2.79234     -3.35521        -0.015453      0.015036      0.008929
      7.54097     -1.61822      5.45465        -0.012075      0.010540      0.009740
      7.29522      2.57461      2.42086        -0.139926      0.294794     -0.133833
      7.29918     -6.73294      2.43565        -0.008684      0.008357      0.004439
      9.14356     -5.23554     -2.75017         0.010989     -0.001981      0.009481
      9.13960      4.07201     -2.76495         0.004659      0.000149      0.009898
      6.86111      4.41955      0.00076         0.022774      0.055778     -0.371586
      6.86507     -4.88800      0.01554         0.000010      0.003488      0.022275
     11.64842      5.85196     -2.98854        -0.000807     -0.008513      0.005132
      7.28744      1.44141      5.82133         0.002222     -0.013663      0.013066
      7.53097     -3.67317      2.81099         0.000588     -0.006495     -0.006025
     11.89195      0.73738     -5.99887        -0.085208     -0.073412     -0.115563
     11.22442      4.00869     -0.56464        -0.002155     -0.003922     -0.024385
     11.22837     -5.29886     -0.54985         0.004098     -0.004933     -0.018718
     10.44612     -2.08620      2.42953         0.000485      0.005307     -0.004340
     10.44217      7.22135      2.41474        -0.000524      0.010206     -0.006246
      6.50674     -0.64833     -0.55632        -0.002042     -0.003740     -0.025044
     15.23582     -0.64743     -0.55675        -0.000979     -0.009654     -0.020033
     10.86679     -0.23869      0.00815         0.002869      0.003282      0.023798
      2.13771     -0.23958      0.00859         0.001564      0.005290      0.020394
      6.07089      1.19390     -2.97834         0.008995     -0.006213     -0.003107
     14.79996      1.19479     -2.97877         0.011678     -0.010079     -0.001756
      4.33221     -2.89114     -4.67110        -0.000918     -0.001198     -0.002395
      8.69635      2.00675      4.12355        -0.011728      0.008721     -0.013516
      9.03675     -2.64820      4.12849        -0.004862      0.006577     -0.003110
     13.39773      1.76236     -4.68138        -0.007096      0.002362     -0.006354
      6.62241      4.26600      1.85177         0.333941     -0.317547      0.689293
      6.63447     -5.04974      1.88291        -0.009844     -0.003782     -0.004916
     10.99440      4.16541     -2.43258         0.004192     -0.009208      0.000846
      6.63342     -0.24515      6.37729        -0.004459     -0.003184     -0.005305
      2.37001     -0.39950      1.87594         0.004324      0.006437      0.002190
     11.09908     -0.39861      1.87551        -0.001826      0.014337     -0.000444
      6.73427     -0.48940     -2.42435         0.011111     -0.002008      0.003813
     11.09840      4.40848      6.37030         0.005680      0.004206     -0.004129
      6.24482     -5.04078     -2.83637        -0.003312     -0.002994      0.001856
     10.60896     -0.14289      5.95827        -0.006651     -0.004311     -0.011516
      7.12402     -0.49886      2.29518         0.003920      0.011202     -0.001911
     11.48500      3.91169     -6.51469         0.005453      0.003525     -0.000263
      8.75738     -7.39828     -0.40227        -0.003810     -0.002795     -0.004088
      8.75342      1.90927     -0.41706        -0.000457     -0.008913      0.002827
      4.39269     -2.79494     -0.13290        -0.005656      0.002247      0.007327
     13.12176     -2.79405     -0.13333        -0.023269      0.020272     -0.005130
     13.33844      1.86027     -0.14080         0.003987      0.002171      0.004290
      4.60937      1.85938     -0.14037         0.000640     -0.011973      0.003696
      8.83922      1.76102     -4.68295         0.009343      0.003133      0.008945
      4.47824     -2.64953      4.12692         0.006310      0.004567      0.005425
      8.97417      6.56361     -0.42633         0.015353      0.005403     -0.005638
      8.97812     -2.74394     -0.41154         0.004384     -0.002388     -0.006584
      8.89101     -2.89218     -4.67046         0.005284      0.001369     -0.010143
     13.25514      2.00570      4.12419        -0.006117     -0.002603     -0.006199
      2.75842     -0.38356     -2.84332         0.004440     -0.001553      0.001062
     11.48750     -0.38267     -2.84375         0.004714     -0.003241     -0.011742
      6.24220     -0.74736     -6.50829        -0.008863      0.000736      0.000425
     10.60633      4.15053      2.28636        -0.014551      0.000513      0.001835
 -----------------------------------------------------------------------------------
    total drift:                               -0.011801      0.013735     -0.019818
```

## Frequencies at the wave vectors that the supercell holds, in THz

(0.500, 0.500, 0.500): 0.91 0.92 1.03 1.06 1.13 1.15 1.25 1.31 1.36 1.39 1.41 1.45 1.56 1.61 1.62 1.64 1.69 1.70 1.79 1.87 1.87 1.92 1.95 1.98 2.06 2.10 2.15 2.15 2.26 2.29 2.41 2.42 2.48 2.49 2.56 2.61 2.65 2.69 2.85 2.94 3.03 3.09 3.26 3.31 3.34 3.36 3.48 3.53 3.63 3.72 3.79 3.81 4.03 4.07 5.76 5.82 6.50 6.54 6.76 6.84 6.92 6.94 7.19 7.24 7.50 7.53 7.83 7.93 8.08 8.11 8.26 8.47 8.53 8.64 8.72 8.86 9.14 9.42 9.84 9.99 21.17 21.21 21.27 21.33 21.35 21.46 21.57 21.60 21.89 21.92 21.99 22.02 22.20 22.28 22.67 22.77

Further known sources of error: the electrons' incomplete convergence.
